# Searches of neighbouring compositions: LiSn2Pd2Cl9

DFT here is VASP in r²SCAN+rVV10. “The potential” is a learned interatomic potential.

LiSn2Pd3Cl11, as DFT relaxed it:
P1; a 4.255, b 9.198, c 11.171, α 81.9, β 80.0, γ 80.9
Li 0.963 0.811 0.243
Sn 0.135 0.277 0.120
Sn 0.817 0.711 0.898
Pd 0.382 0.692 0.549
Pd 0.572 0.329 0.468
Pd 0.215 0.048 0.639
Cl 0.812 0.394 0.948
Cl 0.154 0.663 0.077
Cl 0.316 0.139 0.431
Cl 0.941 0.869 0.596
Cl 0.832 0.051 0.144
Cl 0.145 0.968 0.844
Cl 0.637 0.419 0.264
Cl 0.343 0.592 0.752
Cl 0.478 0.236 0.674
Cl 0.425 0.785 0.344
Cl 0.830 0.515 0.508
Li has 4 Cl at 2.36–2.41 Å; Sn has 3 or 4 Cl at 2.57–2.90 Å; Pd has 4 Cl at 2.29–2.34 Å.

The relaxation of LiSn2Pd3Cl11 on the coarser k-mesh, printed by the script:
step   energy/eV  volume/Å³  force/(eV/Å)  pressure/GPa  cycles
   1  -196.15317    422.823        0.2263          0.86      12
   2  -196.14292    431.331        0.2296         0.533      14
   3  -196.18588    421.731        0.0387         0.088      14
   4  -196.18701    421.721         0.009         0.067      13
   5  -196.18216    422.299        0.0455         0.043      11
   6  -196.18692     422.12        0.0121         0.055      13

VASP's OSZICAR for LiSn2Pd3Cl11, on the final 6×3×2 k-mesh:
       N       E                     dE             d eps       ncg     rms          rms(c)
DAV:   1    -0.196154621706E+03   -0.19615E+03   -0.34553E+00  6848   0.137E+01    0.292E+00
DAV:   2    -0.196167362228E+03   -0.12741E-01   -0.29137E-01  7608   0.673E+00    0.184E+00
DAV:   3    -0.196179851880E+03   -0.12490E-01   -0.73352E-02  7736   0.337E+00    0.106E+00
DAV:   4    -0.196185827309E+03   -0.59754E-02   -0.27240E-02  7728   0.147E+00    0.220E-01
DAV:   5    -0.196186241444E+03   -0.41413E-03   -0.60760E-03  7536   0.613E-01    0.148E-01
DAV:   6    -0.196186252762E+03   -0.11318E-04   -0.75767E-04  7912   0.211E-01    0.866E-02
DAV:   7    -0.196186240705E+03    0.12057E-04   -0.27380E-04  7424   0.127E-01    0.364E-02
DAV:   8    -0.196186208598E+03    0.32107E-04   -0.48592E-05  5208   0.608E-02    0.975E-03
DAV:   9    -0.196186200708E+03    0.78898E-05   -0.74264E-06  3424   0.401E-02    0.479E-03
DAV:  10    -0.196186192367E+03    0.83409E-05   -0.27995E-06  3032   0.323E-02    0.161E-03
DAV:  11    -0.196186189472E+03    0.28956E-05   -0.21674E-06  2992   0.299E-02
   1 F= -.19618619E+03 E0= -.19618619E+03  d E =-.170869E-14

LiSn3Pd2Cl11, as DFT relaxed it:
P1; a 6.231, b 6.906, c 11.015, α 102.8, β 90.1, γ 116.3
Li 0.234 0.236 0.827
Sn 0.281 0.278 0.527
Sn 0.923 0.318 0.210
Sn 0.817 0.845 0.986
Pd 0.523 0.954 0.116
Pd 0.893 0.943 0.227
Cl 0.690 0.525 0.544
Cl 0.681 0.466 0.885
Cl 0.795 0.996 0.814
Cl 0.307 0.022 0.634
Cl 0.318 0.052 0.311
Cl 0.254 0.970 0.956
Cl 0.190 0.498 0.066
Cl 0.193 0.485 0.709
Cl 0.851 0.051 0.459
Cl 0.710 0.540 0.226
Cl 0.218 0.550 0.394
Li has 6 Cl at 2.47–2.94 Å; Sn has 3 or 6 Cl at 2.33–2.78 Å; Pd has 3 Cl at 2.49–2.82 Å; Sn–Pd contacts of 2.56–2.62 Å.

The relaxation of LiSn3Pd2Cl11 on the coarser k-mesh, printed by the script:
step   energy/eV  volume/Å³  force/(eV/Å)  pressure/GPa  cycles
   1  -201.25338    405.523        0.3743         1.509      12
   2  -201.25869    413.686        0.3673         1.055      15
   3  -201.31069    411.036         0.067         0.138      15
   4  -201.31241    411.464        0.0351          0.05      15
   5  -201.31381    411.532        0.0106         0.087      15

VASP's OSZICAR for LiSn3Pd2Cl11, on the final 4×4×2 k-mesh:
       N       E                     dE             d eps       ncg     rms          rms(c)
DAV:   1    -0.201460851073E+03   -0.20146E+03   -0.45241E+00  7720   0.218E+01    0.451E+00
DAV:   2    -0.201435223646E+03    0.25627E-01   -0.31511E+00  7360   0.163E+01    0.344E+00
DAV:   3    -0.201296171707E+03    0.13905E+00   -0.59545E-01  6808   0.926E+00    0.171E+00
DAV:   4    -0.201316480424E+03   -0.20309E-01   -0.19303E-01  8232   0.322E+00    0.112E+00
DAV:   5    -0.201314441329E+03    0.20391E-02   -0.25927E-02  8016   0.176E+00    0.419E-01
DAV:   6    -0.201314156257E+03    0.28507E-03   -0.11261E-02  8248   0.963E-01    0.236E-01
DAV:   7    -0.201313773747E+03    0.38251E-03   -0.26102E-03  8096   0.509E-01    0.921E-02
DAV:   8    -0.201313886666E+03   -0.11292E-03   -0.35878E-04  7688   0.183E-01    0.617E-02
DAV:   9    -0.201313829667E+03    0.56999E-04   -0.69755E-05  6896   0.791E-02    0.177E-02
DAV:  10    -0.201313830339E+03   -0.67169E-06   -0.10621E-05  3800   0.547E-02
   1 F= -.20131383E+03 E0= -.20131383E+03  d E =-.604766E-14

The lowest states of the two searches for Li2Sn3Pd3Cl14, in the potential:
group  atoms  Å³/atom  meV/atom
P1        44    25.85       0.0
P1        44    25.89       0.3
P1        44    25.96       0.7
P1        44    26.09       1.7
P1        44    26.24       2.8
P1        44    25.90       3.5
P1        22    25.07      11.8
P1        22    24.97      12.7
P1        22    24.62      12.9
P1        44    24.79      13.1
P1        22    25.05      13.2
P1        22    23.83      13.6

The lowest of them:
P1; a 6.237, b 13.270, c 14.261, α 74.7, β 89.6, γ 87.3
Li 0.615 0.327 0.816
Li 0.081 0.678 0.177
Li 0.627 0.695 0.962
Li 0.616 0.163 0.050
Sn 0.106 0.583 0.793
Sn 0.613 0.411 0.199
Sn 0.924 0.654 0.452
Sn 0.459 0.330 0.545
Sn 0.970 0.223 0.363
Sn 0.447 0.765 0.643
Pd 0.475 0.866 0.094
Pd 0.060 0.135 0.902
Pd 0.526 0.112 0.770
Pd 0.943 0.886 0.233
Pd 0.339 0.585 0.650
Pd 0.856 0.410 0.338
Cl 0.345 0.208 0.393
Cl 0.821 0.774 0.607
Cl 0.456 0.279 0.144
Cl 0.256 0.477 0.936
Cl 0.038 0.403 0.486
Cl 0.525 0.587 0.503
Cl 0.311 0.915 0.535
Cl 0.837 0.103 0.497
Cl 0.965 0.718 0.857
Cl 0.355 0.221 0.927
Cl 0.157 0.960 0.105
Cl 0.763 0.040 0.895
Cl 0.264 0.009 0.854
Cl 0.646 0.988 0.156
Cl 0.306 0.744 0.039
Cl 0.863 0.263 0.951
Cl 0.743 0.513 0.050
Cl 0.790 0.786 0.064
Cl 0.969 0.140 0.238
Cl 0.463 0.812 0.791
Cl 0.208 0.765 0.301
Cl 0.759 0.238 0.695
Cl 0.291 0.163 0.640
Cl 0.726 0.826 0.365
Cl 0.277 0.494 0.222
Cl 0.771 0.510 0.773
Cl 0.300 0.399 0.691
Cl 0.792 0.598 0.296
Li has 4 or 5 Cl at 2.30–2.70 Å; Sn has 3 or 4 Cl at 2.30–2.91 Å; Pd has 2 or 4 Cl at 2.28–2.42 Å; Sn–Pd contacts of 2.48–2.50 Å.

The lowest states of the two searches for LiSn3Pd3Cl13, in the potential:
group  atoms  Å³/atom  meV/atom
P1        20    25.14       0.0
P1        20    25.14       0.0
P1        40    25.34       1.4
P1        20    26.46       1.5
P1        20    25.26       3.2
R3m       20    25.23       3.3
P1        40    25.22       3.6
P1        40    25.16       3.9
P1        40    25.42       4.0
P1        40    25.13       4.1
P1        20    24.84       5.1
P1        20    24.90       5.2

The lowest of them:
P1; a 6.722, b 7.662, c 9.832, α 95.6, β 91.0, γ 93.9
Li 0.944 0.850 0.408
Sn 0.456 0.319 0.206
Sn 0.402 0.762 0.814
Sn 0.874 0.184 0.791
Pd 0.069 0.563 0.018
Pd 0.469 0.956 0.454
Pd 0.026 0.440 0.505
Cl 0.503 0.077 0.911
Cl 0.095 0.288 0.086
Cl 0.329 0.518 0.414
Cl 0.705 0.868 0.602
Cl 0.755 0.472 0.933
Cl 0.050 0.826 0.925
Cl 0.726 0.348 0.595
Cl 0.235 0.043 0.310
Cl 0.384 0.654 0.099
Cl 0.709 0.009 0.298
Cl 0.857 0.551 0.330
Cl 0.215 0.905 0.606
Cl 0.198 0.368 0.694
Li has 5 Cl at 2.37–2.63 Å; Sn has 4 or 5 Cl at 2.54–3.05 Å; Pd has 4 Cl at 2.28–2.32 Å.

The lowest states of the two searches for Li2Sn3Pd4Cl16, in the potential:
group  atoms  Å³/atom  meV/atom
P-1       50    24.54       0.0
P1        50    24.46       1.0
P1        50    24.45       1.9
P1        50    24.35       2.3
P1        50    24.66       2.6
P1        50    24.44       4.0
P1        50    24.57      12.1
P1        50    24.26      12.1
P1        50    24.49      13.2
P1        50    25.45      13.5
P1        50    24.57      13.7
P1        25    25.32      13.9

The lowest of them:
P1; a 8.836, b 10.884, c 13.283, α 100.7, β 95.9, γ 99.4
Li 0.987 0.927 0.223
Li 0.223 0.733 0.745
Li 0.724 0.233 0.745
Li 0.459 0.539 0.268
Sn 0.849 0.788 0.514
Sn 0.420 0.044 0.009
Sn 0.991 0.472 0.990
Sn 0.597 0.679 0.976
Sn 0.026 0.422 0.481
Sn 0.456 0.995 0.500
Pd 0.581 0.848 0.216
Pd 0.363 0.123 0.275
Pd 0.865 0.619 0.274
Pd 0.083 0.344 0.216
Pd 0.292 0.059 0.762
Pd 0.642 0.918 0.730
Pd 0.805 0.549 0.760
Pd 0.155 0.408 0.729
Cl 0.714 0.552 0.394
Cl 0.268 0.413 0.360
Cl 0.203 0.022 0.374
Cl 0.789 0.923 0.344
Cl 0.951 0.665 0.665
Cl 0.087 0.248 0.581
Cl 0.580 0.748 0.590
Cl 0.433 0.178 0.664
Cl 0.287 0.533 0.633
Cl 0.751 0.380 0.624
Cl 0.777 0.039 0.632
Cl 0.222 0.894 0.620
Cl 0.926 0.235 0.310
Cl 0.073 0.684 0.401
Cl 0.552 0.190 0.415
Cl 0.437 0.757 0.326
Cl 0.373 0.782 0.089
Cl 0.520 0.231 0.181
Cl 0.009 0.710 0.165
Cl 0.895 0.277 0.075
Cl 0.159 0.934 0.857
Cl 0.697 0.086 0.867
Cl 0.670 0.428 0.858
Cl 0.225 0.572 0.870
Cl 0.360 0.218 0.909
Cl 0.496 0.802 0.826
Cl 0.014 0.288 0.826
Cl 0.866 0.719 0.900
Cl 0.731 0.914 0.096
Cl 0.178 0.053 0.130
Cl 0.243 0.445 0.117
Cl 0.656 0.544 0.146
Li has 5 or 6 Cl at 2.40–2.64 Å; Sn has 4 or 6 Cl at 2.61–3.10 Å; Pd has 4 Cl at 2.28–2.32 Å.

The lowest states of the two searches for Li2Sn4Pd3Cl16, in the potential:
group  atoms  Å³/atom  meV/atom
P1        25    25.71       0.0
P1        50    25.70       0.1
P1        50    27.09       0.2
P1        50    27.65       3.1
P1        50    27.08       4.6
P1        25    25.08       5.9
P21       50    25.66      10.1
P1        50    26.32      10.5
P1        50    25.67      11.6
P1        50    25.84      12.1
P1        50    25.72      13.0
P1        50    25.45      13.4

The lowest of them:
P1; a 6.804, b 8.540, c 12.240, α 72.2, β 85.7, γ 71.7
Li 0.982 0.936 0.451
Li 0.014 0.969 0.998
Sn 0.443 0.057 0.158
Sn 0.541 0.943 0.836
Sn 0.077 0.557 0.288
Sn 0.904 0.424 0.716
Pd 0.488 0.006 0.505
Pd 0.490 0.498 0.504
Pd 0.484 0.502 0.002
Cl 0.259 0.760 0.894
Cl 0.708 0.244 0.108
Cl 0.141 0.634 0.490
Cl 0.805 0.157 0.828
Cl 0.167 0.835 0.189
Cl 0.200 0.444 0.100
Cl 0.767 0.556 0.902
Cl 0.722 0.830 0.080
Cl 0.264 0.158 0.931
Cl 0.834 0.352 0.523
Cl 0.196 0.108 0.388
Cl 0.508 0.574 0.667
Cl 0.474 0.423 0.339
Cl 0.783 0.908 0.618
Cl 0.685 0.896 0.367
Cl 0.301 0.121 0.643
Li has 4 or 5 Cl at 2.32–2.62 Å; Sn has 4 to 7 Cl at 2.54–3.08 Å; Pd has 4 Cl at 2.27–2.32 Å.

The lowest states of the two searches for LiSn2Pd3Cl11, in the potential:
group  atoms  Å³/atom  meV/atom
P1        17    24.87       0.0
P1        34    24.87       0.6
P1        17    24.94       0.7
P1        17    24.86       0.9
P1        34    24.80       1.1
P1        34    24.83       1.2
P1        34    26.64       6.1
P1        34    26.77       7.7
P1        34    25.92      10.5
P21       34    26.83      10.6
P1        34    26.84      12.1
P1        34    26.86      12.2

The lowest of them:
P1; a 4.338, b 9.140, c 11.098, α 81.3, β 79.0, γ 80.5
Li 0.956 0.808 0.245
Sn 0.130 0.275 0.119
Sn 0.836 0.711 0.898
Pd 0.382 0.692 0.549
Pd 0.568 0.329 0.467
Pd 0.213 0.050 0.640
Cl 0.822 0.394 0.948
Cl 0.154 0.662 0.076
Cl 0.315 0.141 0.432
Cl 0.951 0.869 0.599
Cl 0.833 0.052 0.147
Cl 0.148 0.968 0.846
Cl 0.635 0.418 0.261
Cl 0.357 0.595 0.753
Cl 0.469 0.237 0.674
Cl 0.416 0.784 0.343
Cl 0.818 0.516 0.504
Li has 4 Cl at 2.36–2.42 Å; Sn has 3 or 4 Cl at 2.54–2.88 Å; Pd has 4 Cl at 2.28–2.32 Å.

The lowest states of the two searches for LiSn3Pd2Cl11, in the potential:
group  atoms  Å³/atom  meV/atom
P1        17    23.85       0.0
P1        17    23.69       0.1
P1        34    24.73       5.4
P1        17    26.03       6.9
P1        17    24.62       7.2
P1        34    25.00       7.7
P1        34    24.22       8.0
P1        17    23.82       8.0
P1        17    23.83       8.0
P1        34    25.09       8.3
P1        34    24.19       9.3
P1        34    24.82      10.2

The lowest of them:
P1; a 6.181, b 6.844, c 11.019, α 76.9, β 89.7, γ 64.0
Li 0.767 0.236 0.172
Sn 0.720 0.271 0.471
Sn 0.069 0.322 0.789
Sn 0.185 0.848 0.015
Pd 0.473 0.962 0.883
Pd 0.105 0.943 0.775
Cl 0.318 0.523 0.460
Cl 0.319 0.468 0.113
Cl 0.205 0.995 0.187
Cl 0.689 0.020 0.366
Cl 0.681 0.052 0.688
Cl 0.751 0.967 0.044
Cl 0.810 0.495 0.934
Cl 0.808 0.483 0.291
Cl 0.144 0.053 0.540
Cl 0.290 0.538 0.776
Cl 0.787 0.552 0.607
Li has 6 Cl at 2.46–2.90 Å; Sn has 3 or 5 Cl at 2.30–2.59 Å; Pd has 3 Cl at 2.49–2.87 Å; Pd–Pd contacts of 2.64 Å; Sn–Pd contacts of 2.54–2.61 Å.
